# Thermal conductivity of the lattice: SrMnAg2I8, polymorph S15

The DFT runs are in VASP (r²SCAN+rVV10).

The nominal charges in SrMnAg2I8 are Sr +2, Mn +4, Ag +1 and I -1.

Thermal conductivity of the lattice of polymorph S15, from three-phonon and isotope scattering in the learned potential (phono3py, relaxation times, with the terms between branches)
| T (K) | Mean over directions (W/(m K)) | Share from coherence between branches |
| --- | --- | --- |
| 100 | 0.255 | 60% |
| 200 | 0.229 | 77% |
| 300 | 0.220 | 84% |
| 600 | 0.211 | 92% |
| 900 | 0.204 | 94% |

At 300 K, in W/(m K)
| Mean | Error bar | Along a | Along b | Along c | Mean with 30 nm grains |
| --- | --- | --- | --- | --- | --- |
| 0.22 | ±0.03 | 0.255 | 0.276 | 0.135 | 0.219 |

Sources of the error bar of S15, added in quadrature
| Source | Arithmetic | Change (W/(m K)) |
| --- | --- | --- |
| Mesh, carried on to an endless one | (0.220 − 0.212)/(∛(72/36) − 1) | 0.031 |
| Range of the constants | 0.209 − 0.212 | −0.003 |
| The potential against DFT, in the particle part | 0.035 × (1.02²/0.98^3.5 − 1) | 0.004 |
| The potential against DFT, in the coherence | 0.185 × (1/√0.98 − 1) | 0.002 |

The conductivity of S15 by mesh, at 300 K in W/(m K)
| Run | Wave vectors | Of those, on the line through Γ along the cell's longest repeat | Along that repeat | Along a | Along b | Along c | Mean | Largest share of the particle part in one mode and its images |
| --- | --- | --- | --- | --- | --- | --- | --- | --- |
| Main | 72 | 2 | 0.129 | 0.255 | 0.276 | 0.135 | 0.220 | 6% |
| Second run | 108 | 3 | 0.133 | 0.253 | 0.274 | 0.138 | 0.220 | 4% |

Diffusivity κ/C and effusivity √(κC) of S15, from the mean conductivity and the harmonic heat capacity
| T (K) | κ (W/(m K)) | C (MJ/(m³ K)) | Diffusivity (mm²/s) | Effusivity (W √s/(m² K)) |
| --- | --- | --- | --- | --- |
| 100 | 0.255 | 1.02 | 0.250 | 510 |
| 300 | 0.220 | 1.15 | 0.192 | 500 |
| 600 | 0.211 | 1.16 | 0.182 | 490 |

The modes of S15 at 300 K, with medians weighted by the heat carried as particles
| Median frequency (THz) | Speed (km/s) | Lifetime (ps) | Mean free path (nm) |
| --- | --- | --- | --- |
| 0.8 | 0.64 | 0.95 | 0.65 |

Anharmonicity of S15
| T (K) | Width ÷ frequency, capped at 100%, mean by heat capacity | Heat capacity in overdamped modes | Anharmonic share of the rms force |
| --- | --- | --- | --- |
| 100 | 6.5% | 0.1% | 30% |
| 300 | 18.9% | 0.3% | 52% |
| 600 | 37.0% | 2.0% | 70% |

The potential's forces over r²SCAN+rVV10's (with 2 of the cell's spins up and 2 down, and U = 1.80 eV on Mn, from the calculation of U), in a shaken cell of S15
| Part | Ratio | Rms miss |
| --- | --- | --- |
| Harmonic | 0.98 | 6% |
| Anharmonic | 1.02 | 6% |

Limits and warnings
The bar is the mean's alone, and covers the mesh and the range of the third-order constants, and the potential's difference from DFT. It doesn't cover the harmonic supercell's size, four-phonon scattering, the shift of frequencies with temperature or defects, which may matter more.
The main mesh of S15 misses the sound waves that run straight along the cell's longest repeat. It gives 0.129 W/(m K) that way at 300 K, against 0.133 on 108 wave vectors, which include them, and the mean goes from 0.220 to 0.220. A mesh that is fine along that line and coarse across it can overstate those waves instead. The bar doesn't cover this, and the anisotropy and the course with temperature in that direction are no surer than these differences.
In S15 the modes' widths at 300 K average 19% of their frequencies, counting none as over 100%, and modes wider than their frequency hold 0.3% of the heat capacity. The theory takes the widths to be small, so the value is far rougher than its bar.
For these phonons DFT's structure of S15 was relaxed afresh in the learned potential, which changed it by −1.6% in volume and up to 0.33 Å in an atom's place. The phonons are those of the result, which can differ from the search's structure too.
With the force constants interpolated between the supercell's own wave vectors, S15 has imaginary modes down to 0.32i THz, which are left out of any sum that meets them. At q = (−2/11, −1/11, 1/11) in the conventional cell's reciprocal axes, interpolation gives 0.32i THz, and a supercell that holds that wave vector gives 0.34 THz. So that mode is an artefact of the interpolation. False softness tends to overstate the atoms' thermal motion, and makes other values that hang on the lowest modes less sure.
The potential has no spins, so magnetic order, its heat capacity and its coupling to the lattice are left out.
In S15 52% of the rms force at 300 K isn't harmonic, so its values at that temperature and above are rough.
For Ag in S15 43% of the rms force isn't harmonic at 100 K, so that element's motion is rough from there.
No separate long-range electric term is added to the phonons, so the splitting of longitudinal from transverse optical modes is missing at Γ and rough near it.
The values are for a perfect crystal, and assume that the phase survives at each temperature.

Wall time and hardware
The test of anharmonicity, the third-order constants and phono3py's three runs, in the learned potential, for S15 (48 atoms in the cell): 999 s on one H100 and 20 CPU cores, both shared with up to five other calculations.
Three self-consistent points with forces in r²SCAN+rVV10 (VASP, without symmetry), for S15 (48 atoms in the cell): 59 min on 60 CPU cores.
The test of anharmonicity, the third-order constants and phono3py's three runs, in the learned potential, again for S15, with 108 wave vectors on the finest mesh: 1,774 s on one H100 and 20 CPU cores, both shared with up to five other calculations.


These values are the first run's, whose Lorentzian lines overstate the terms between branches. Those of the later run, with no
  mesh and with damped oscillators, replace them.